# A comparison of methods: Be6Si2SeCl24 (part 1 of 2)

The nominal charges in Be6Si2SeCl24 are Be +2, Si +4, Se +4 and Cl -1.

VASP's OUTCAR for polymorph F2, relaxed in r2SCAN+D3(BJ)
  FREE ENERGIE OF THE ION-ELECTRON SYSTEM (eV)
  ---------------------------------------------------
  free  energy   TOTEN  =      -251.01005558 eV
  energy  without entropy=     -251.01005558  energy(sigma->0) =     -251.01005558
 Edisp (eV)   -2.76040
  in kB      -0.25849    -0.22013    -0.23098    -0.01118    -0.07031    -0.02871
  external pressure =       -0.24 kB  Pullay stress =        0.00 kB
 VOLUME and BASIS-vectors are now :
 -----------------------------------------------------------------------------
  energy-cutoff  :      600.00
  volume of cell :      810.01
      direct lattice vectors                 reciprocal lattice vectors
     6.164266057 -0.004430373 -0.011680613     0.162203956 -0.029679982 -0.000014205
     1.733958635  9.476257430 -0.013762341     0.000030948  0.105486842 -0.023677826
     0.570456816  3.110967582 13.860385483     0.000136725  0.000079728  0.072124543
  length of vectors
     6.164278716  9.633600408 14.216674225     0.164897013  0.108111583  0.072124717

VASP's OUTCAR for polymorph F2, relaxed in r2SCAN+D4
  FREE ENERGIE OF THE ION-ELECTRON SYSTEM (eV)
  ---------------------------------------------------
  free  energy   TOTEN  =      -250.56601530 eV
  energy  without entropy=     -250.56601530  energy(sigma->0) =     -250.56601530
  Edisp (eV):   -2.28397
  in kB      -0.10222    -0.04747    -0.13379    -0.02011    -0.07588    -0.06076
  external pressure =       -0.09 kB  Pullay stress =        0.00 kB
 VOLUME and BASIS-vectors are now :
 -----------------------------------------------------------------------------
  energy-cutoff  :      600.00
  volume of cell :      820.12
      direct lattice vectors                 reciprocal lattice vectors
     6.191669499 -0.008541425 -0.019370600     0.161467290 -0.029407041  0.000168814
     1.735382340  9.528460920 -0.021570838     0.000070979  0.104882481 -0.023559926
     0.553684310  3.119893316 13.890597741     0.000225278  0.000121865  0.071954791
  length of vectors
     6.191705691  9.685225071 14.247421038     0.164123393  0.107496092  0.071955247

VASP's OUTCAR for polymorph F2, relaxed in r2SCAN+rVV10
  FREE ENERGIE OF THE ION-ELECTRON SYSTEM (eV)
  ---------------------------------------------------
  free  energy   TOTEN  =      -242.38465179 eV
  energy  without entropy=     -242.38465179  energy(sigma->0) =     -242.38465179
  in kB      -0.36506    -0.36007    -0.32314     0.01739    -0.07606     0.05250
  external pressure =       -0.35 kB  Pullay stress =        0.00 kB
 VOLUME and BASIS-vectors are now :
 -----------------------------------------------------------------------------
  energy-cutoff  :      600.00
  volume of cell :      797.90
      direct lattice vectors                 reciprocal lattice vectors
     6.128688166  0.013203489  0.002452447     0.163231012 -0.029645234 -0.000225508
     1.710435517  9.417902816  0.000814068    -0.000219298  0.106222641 -0.023854904
     0.583378351  3.106967001 13.829538215    -0.000028933 -0.000000996  0.072310438
  length of vectors
     6.128702879  9.571963423 14.186250438     0.165901339  0.108868517  0.072310444

VASP's OUTCAR for polymorph S15, relaxed in r2SCAN+D3(BJ)
  FREE ENERGIE OF THE ION-ELECTRON SYSTEM (eV)
  ---------------------------------------------------
  free  energy   TOTEN  =      -250.76227375 eV
  energy  without entropy=     -250.76227375  energy(sigma->0) =     -250.76227375
 Edisp (eV)   -2.54754
  in kB       0.22312     0.24309     0.28018    -0.00800     0.00584     0.02152
  external pressure =        0.25 kB  Pullay stress =        0.00 kB
 VOLUME and BASIS-vectors are now :
 -----------------------------------------------------------------------------
  energy-cutoff  :      600.00
  volume of cell :      870.38
      direct lattice vectors                 reciprocal lattice vectors
     6.344635603  0.009489491 -0.003196333     0.157601303  0.021397340  0.039386001
    -1.307061568  9.624488214  0.001425960    -0.000143061  0.103878581  0.024429763
    -3.106069792 -3.356014690 14.252028978     0.000035360 -0.000005595  0.070171837
  length of vectors
     6.344643505  9.712836113 14.967659608     0.163851378  0.106712667  0.070171846

VASP's OUTCAR for polymorph S15, relaxed in r2SCAN+D4
  FREE ENERGIE OF THE ION-ELECTRON SYSTEM (eV)
  ---------------------------------------------------
  free  energy   TOTEN  =      -250.36491134 eV
  energy  without entropy=     -250.36491134  energy(sigma->0) =     -250.36491134
  Edisp (eV):   -2.10553
  in kB      -0.12244    -0.29944    -0.31968     0.03816     0.02765     0.01195
  external pressure =       -0.25 kB  Pullay stress =        0.00 kB
 VOLUME and BASIS-vectors are now :
 -----------------------------------------------------------------------------
  energy-cutoff  :      600.00
  volume of cell :      886.18
      direct lattice vectors                 reciprocal lattice vectors
     6.400208918  0.017067614 -0.012077678     0.156263154  0.021067503  0.039444933
    -1.307100065  9.676817975  0.009765184    -0.000229632  0.103284246  0.024269940
    -3.157226385 -3.368865913 14.306824653     0.000132073 -0.000052712  0.069913445
  length of vectors
     6.400243071  9.764702354 15.033381776     0.162535891  0.106097682  0.069913590

VASP's OUTCAR for polymorph S15, relaxed in r2SCAN+rVV10
  FREE ENERGIE OF THE ION-ELECTRON SYSTEM (eV)
  ---------------------------------------------------
  free  energy   TOTEN  =      -242.09435623 eV
  energy  without entropy=     -242.09435623  energy(sigma->0) =     -242.09435623
  in kB      -0.16195    -0.18308    -0.20937     0.01478     0.00307     0.00938
  external pressure =       -0.18 kB  Pullay stress =        0.00 kB
 VOLUME and BASIS-vectors are now :
 -----------------------------------------------------------------------------
  energy-cutoff  :      600.00
  volume of cell :      861.20
      direct lattice vectors                 reciprocal lattice vectors
     6.305564981 -0.007438230 -0.000128864     0.158616300  0.021552787  0.039345038
    -1.302046504  9.600964142 -0.010210519     0.000123414  0.104198856  0.024366421
    -3.078408751 -3.324292784 14.231364629     0.000001525  0.000074954  0.070285169
  length of vectors
     6.305569370  9.688856579 14.935168635     0.164838361  0.107009997  0.070285209

VASP's OUTCAR for polymorph S11, relaxed in r2SCAN+D3(BJ)
  FREE ENERGIE OF THE ION-ELECTRON SYSTEM (eV)
  ---------------------------------------------------
  free  energy   TOTEN  =      -250.74519276 eV
  energy  without entropy=     -250.74519276  energy(sigma->0) =     -250.74519276
 Edisp (eV)   -2.50012
  in kB      -0.22092    -0.24841    -0.22262     0.00420     0.01775    -0.02587
  external pressure =       -0.23 kB  Pullay stress =        0.00 kB
 VOLUME and BASIS-vectors are now :
 -----------------------------------------------------------------------------
  energy-cutoff  :      600.00
  volume of cell :      894.25
      direct lattice vectors                 reciprocal lattice vectors
     9.342181484  0.005212153  0.001415242     0.107070361 -0.051166401 -0.002864430
     4.080838395  8.539525511  0.000018536    -0.000064734  0.117133469 -0.004073546
     0.486427866  0.390199316 11.212323057    -0.000013515  0.000006265  0.089187952
  length of vectors
     9.342183046  9.464498823 11.229650747     0.118702433  0.117204298  0.089187953

VASP's OUTCAR for polymorph S11, relaxed in r2SCAN+D4
  FREE ENERGIE OF THE ION-ELECTRON SYSTEM (eV)
  ---------------------------------------------------
  free  energy   TOTEN  =      -250.34701807 eV
  energy  without entropy=     -250.34701807  energy(sigma->0) =     -250.34701807
  Edisp (eV):   -2.07626
  in kB      -0.18638    -0.21799    -0.13642     0.00333     0.00869    -0.01215
  external pressure =       -0.18 kB  Pullay stress =        0.00 kB
 VOLUME and BASIS-vectors are now :
 -----------------------------------------------------------------------------
  energy-cutoff  :      600.00
  volume of cell :      904.26
      direct lattice vectors                 reciprocal lattice vectors
     9.371020185  0.009657566  0.005969497     0.106766508 -0.051122450 -0.002911275
     4.097490293  8.557401035 -0.000199526    -0.000117929  0.116914284 -0.004018535
     0.493553117  0.388280014 11.282040489    -0.000056494  0.000029117  0.088637918
  length of vectors
     9.371027063  9.487810033 11.299504132     0.118410589  0.116983385  0.088637941

VASP's OUTCAR for polymorph S11, relaxed in r2SCAN+rVV10
  FREE ENERGIE OF THE ION-ELECTRON SYSTEM (eV)
  ---------------------------------------------------
  free  energy   TOTEN  =      -242.06604587 eV
  energy  without entropy=     -242.06604587  energy(sigma->0) =     -242.06604587
  in kB      -0.23832    -0.25588    -0.26166     0.01231    -0.00143    -0.01774
  external pressure =       -0.25 kB  Pullay stress =        0.00 kB
 VOLUME and BASIS-vectors are now :
 -----------------------------------------------------------------------------
  energy-cutoff  :      600.00
  volume of cell :      884.24
      direct lattice vectors                 reciprocal lattice vectors
     9.314730574  0.009469638  0.005886863     0.107410586 -0.051052854 -0.002924933
     4.055407770  8.530843140  0.023876062    -0.000116826  0.117287929 -0.003817649
     0.475689483  0.362891969 11.134412394    -0.000056538 -0.000224514  0.089821387
  length of vectors
     9.314737248  9.445749675 11.150475793     0.118962108  0.117350102  0.089821686

VASP's OUTCAR for polymorph S12, relaxed in r2SCAN+D3(BJ)
  FREE ENERGIE OF THE ION-ELECTRON SYSTEM (eV)
  ---------------------------------------------------
  free  energy   TOTEN  =      -250.84312275 eV
  energy  without entropy=     -250.84312275  energy(sigma->0) =     -250.84312275
 Edisp (eV)   -2.66438
  in kB      -0.20823    -0.32241    -0.20035    -0.00797     0.08024    -0.02541
  external pressure =       -0.24 kB  Pullay stress =        0.00 kB
 VOLUME and BASIS-vectors are now :
 -----------------------------------------------------------------------------
  energy-cutoff  :      600.00
  volume of cell :      837.58
      direct lattice vectors                 reciprocal lattice vectors
     6.196170086  0.006505106 -0.012492382     0.161368834 -0.026477831 -0.024294538
     1.928866872 11.727109647  0.030894775    -0.000141670  0.085363818 -0.025816516
     2.309584035  3.492236641 11.534610367     0.000175147 -0.000257318  0.086738439
  length of vectors
     6.196186094 11.884720550 12.270987389     0.165321507  0.089182364  0.086738998

VASP's OUTCAR for polymorph S12, relaxed in r2SCAN+D4
  FREE ENERGIE OF THE ION-ELECTRON SYSTEM (eV)
  ---------------------------------------------------
  free  energy   TOTEN  =      -250.41889495 eV
  energy  without entropy=     -250.41889495  energy(sigma->0) =     -250.41889495
  Edisp (eV):   -2.20510
  in kB      -0.10709    -0.17502    -0.11662     0.00188     0.13009    -0.05260
  external pressure =       -0.13 kB  Pullay stress =        0.00 kB
 VOLUME and BASIS-vectors are now :
 -----------------------------------------------------------------------------
  energy-cutoff  :      600.00
  volume of cell :      849.39
      direct lattice vectors                 reciprocal lattice vectors
     6.224969550  0.009691685 -0.020083466     0.160607048 -0.026347429 -0.023968414
     1.943801332 11.800952269  0.052712771    -0.000215753  0.084890190 -0.025908235
     2.308035750  3.538726451 11.575670747     0.000279631 -0.000432281  0.086464478
  length of vectors
     6.225009492 11.960084310 12.322571451     0.164509257  0.088756000  0.086466011

VASP's OUTCAR for polymorph S12, relaxed in r2SCAN+rVV10
  FREE ENERGIE OF THE ION-ELECTRON SYSTEM (eV)
  ---------------------------------------------------
  free  energy   TOTEN  =      -242.18751576 eV
  energy  without entropy=     -242.18751576  energy(sigma->0) =     -242.18751576
  in kB      -0.49184    -0.60343    -0.33022    -0.02124    -0.00231    -0.01509
  external pressure =       -0.48 kB  Pullay stress =        0.00 kB
 VOLUME and BASIS-vectors are now :
 -----------------------------------------------------------------------------
  energy-cutoff  :      600.00
  volume of cell :      823.43
      direct lattice vectors                 reciprocal lattice vectors
     6.158491473  0.006636341  0.004915459     0.162425564 -0.026438589 -0.024615268
     1.892380773 11.648798384 -0.024650710    -0.000071816  0.085802698 -0.025864542
     2.302198700  3.460719629 11.474154031    -0.000069736  0.000195662  0.087107373
  length of vectors
     6.158497011 11.801534495 12.203807190     0.166394033  0.089616308  0.087107621

VASP's OUTCAR for polymorph F1, relaxed in r2SCAN+D3(BJ)
  FREE ENERGIE OF THE ION-ELECTRON SYSTEM (eV)
  ---------------------------------------------------
  free  energy   TOTEN  =      -250.94397783 eV
  energy  without entropy=     -250.94397783  energy(sigma->0) =     -250.94397783
 Edisp (eV)   -2.83916
  in kB      -0.29289    -0.23331    -0.18703    -0.00312     0.04323    -0.02696
  external pressure =       -0.24 kB  Pullay stress =        0.00 kB
 VOLUME and BASIS-vectors are now :
 -----------------------------------------------------------------------------
  energy-cutoff  :      600.00
  volume of cell :      790.15
      direct lattice vectors                 reciprocal lattice vectors
     6.043526396  0.009652836  0.003369069     0.165534044 -0.031417622 -0.031491705
     2.200958386 11.577519161  0.018907369    -0.000125044  0.086436185 -0.023344056
     2.730313155  3.056436658 11.302462439    -0.000049134 -0.000135230  0.088524733
  length of vectors
     6.043535044 11.784885456 12.022565124     0.171406868  0.089533093  0.088524850

VASP's OUTCAR for polymorph F1, relaxed in r2SCAN+D4
  FREE ENERGIE OF THE ION-ELECTRON SYSTEM (eV)
  ---------------------------------------------------
  free  energy   TOTEN  =      -250.48154196 eV
  energy  without entropy=     -250.48154196  energy(sigma->0) =     -250.48154196
  Edisp (eV):   -2.34622
  in kB      -0.22350    -0.10636    -0.12472     0.02021     0.05835    -0.02549
  external pressure =       -0.15 kB  Pullay stress =        0.00 kB
 VOLUME and BASIS-vectors are now :
 -----------------------------------------------------------------------------
  energy-cutoff  :      600.00
  volume of cell :      799.25
      direct lattice vectors                 reciprocal lattice vectors
     6.061615161  0.016719173  0.006223263     0.165091455 -0.031413783 -0.031439236
     2.221002446 11.641343997  0.030849014    -0.000213242  0.086003294 -0.023349793
     2.747331284  3.086351274 11.342735766    -0.000089998 -0.000216669  0.088242907
  length of vectors
     6.061641413 11.851358302 12.071911532     0.170969120  0.089116917  0.088243218

VASP's OUTCAR for polymorph F1, relaxed in r2SCAN+rVV10
  FREE ENERGIE OF THE ION-ELECTRON SYSTEM (eV)
  ---------------------------------------------------
  free  energy   TOTEN  =      -242.34406605 eV
  energy  without entropy=     -242.34406605  energy(sigma->0) =     -242.34406605
  in kB      -0.45470    -0.64237    -0.37404    -0.06282     0.13203    -0.01795
  external pressure =       -0.49 kB  Pullay stress =        0.00 kB
 VOLUME and BASIS-vectors are now :
 -----------------------------------------------------------------------------
  energy-cutoff  :      600.00
  volume of cell :      779.08
      direct lattice vectors                 reciprocal lattice vectors
     6.017688826 -0.007903624 -0.000885408     0.166130582 -0.031616833 -0.031583625
     2.188282766 11.503664580 -0.005342949     0.000110696  0.086896923 -0.023342240
     2.713173156  3.018445525 11.249733039     0.000013128  0.000038782  0.088877426
  length of vectors
     6.017694081 11.709949137 11.959465515     0.172036391  0.089977484  0.088877436

VASP's OUTCAR for polymorph S9, relaxed in r2SCAN+D3(BJ)
  FREE ENERGIE OF THE ION-ELECTRON SYSTEM (eV)
  ---------------------------------------------------
  free  energy   TOTEN  =      -250.75187704 eV
  energy  without entropy=     -250.75187704  energy(sigma->0) =     -250.75187704
 Edisp (eV)   -2.50338
  in kB      -0.21714    -0.19428    -0.13382     0.02962     0.01811     0.03647
  external pressure =       -0.18 kB  Pullay stress =        0.00 kB
 VOLUME and BASIS-vectors are now :
 -----------------------------------------------------------------------------
  energy-cutoff  :      600.00
  volume of cell :      892.87
      direct lattice vectors                 reciprocal lattice vectors
     9.229269464 -0.010421505  0.007104087     0.108375201  0.046848599  0.037203990
    -3.681982656  8.521232240 -0.004627986     0.000099935  0.117420140  0.042421667
    -2.126018978 -4.101619903 11.357998921    -0.000067745  0.000018542  0.088037693
  length of vectors
     9.229278082  9.282694468 12.261622324     0.123790598  0.124848297  0.088037721

VASP's OUTCAR for polymorph S9, relaxed in r2SCAN+D4
  FREE ENERGIE OF THE ION-ELECTRON SYSTEM (eV)
  ---------------------------------------------------
  free  energy   TOTEN  =      -250.35309955 eV
  energy  without entropy=     -250.35309955  energy(sigma->0) =     -250.35309955
  Edisp (eV):   -2.07915
  in kB      -0.18092    -0.17667    -0.05504     0.02038     0.01382     0.04766
  external pressure =       -0.14 kB  Pullay stress =        0.00 kB
 VOLUME and BASIS-vectors are now :
 -----------------------------------------------------------------------------
  energy-cutoff  :      600.00
  volume of cell :      902.55
      direct lattice vectors                 reciprocal lattice vectors
     9.261395282 -0.021314238  0.010948096     0.108039281  0.046887088  0.036981502
    -3.704828522  8.543734366 -0.008756187     0.000219757  0.117183419  0.042237466
    -2.123911752 -4.111289382 11.417391542    -0.000103430  0.000044910  0.087582611
  length of vectors
     9.261426279  9.312423314 12.319518300     0.123444387  0.124563259  0.087582684

VASP's OUTCAR for polymorph S9, relaxed in r2SCAN+rVV10
  FREE ENERGIE OF THE ION-ELECTRON SYSTEM (eV)
  ---------------------------------------------------
  free  energy   TOTEN  =      -242.07033201 eV
  energy  without entropy=     -242.07033201  energy(sigma->0) =     -242.07033201
  in kB      -0.28975    -0.27927    -0.23762     0.01254     0.04036     0.03799
  external pressure =       -0.27 kB  Pullay stress =        0.00 kB
 VOLUME and BASIS-vectors are now :
 -----------------------------------------------------------------------------
  energy-cutoff  :      600.00
  volume of cell :      882.85
      direct lattice vectors                 reciprocal lattice vectors
     9.206261096  0.016391068  0.013066631     0.108484570  0.046960336  0.037729209
    -3.678348057  8.498395183 -0.001152516    -0.000270003  0.117558210  0.042766474
    -2.142722211 -4.104980126 11.270407159    -0.000125802 -0.000042423  0.088688570
  length of vectors
     9.206284960  9.260289760 12.184588538     0.124087341  0.125095871  0.088688669

VASP's OUTCAR for polymorph S57, relaxed in r2SCAN+D3(BJ)
  FREE ENERGIE OF THE ION-ELECTRON SYSTEM (eV)
  ---------------------------------------------------
  free  energy   TOTEN  =      -250.69982130 eV
  energy  without entropy=     -250.69982130  energy(sigma->0) =     -250.69982130
 Edisp (eV)   -2.64436
  in kB      -0.16854    -0.26587    -0.22119     0.01352    -0.08487    -0.01648
  external pressure =       -0.22 kB  Pullay stress =        0.00 kB
 VOLUME and BASIS-vectors are now :
 -----------------------------------------------------------------------------
  energy-cutoff  :      600.00
  volume of cell :      842.42
      direct lattice vectors                 reciprocal lattice vectors
     6.175213606 -0.002721072 -0.021449376     0.161888710 -0.018373238 -0.011778343
     1.114398296  9.830029218 -0.017061899    -0.000037684  0.101692147 -0.023749770
     1.376613305  3.239311656 13.867952765     0.000250345  0.000096695  0.072061260
  length of vectors
     6.175251457  9.893010113 14.307631463     0.163353175  0.104428664  0.072061759

VASP's OUTCAR for polymorph S57, relaxed in r2SCAN+D4
  FREE ENERGIE OF THE ION-ELECTRON SYSTEM (eV)
  ---------------------------------------------------
  free  energy   TOTEN  =      -250.28055416 eV
  energy  without entropy=     -250.28055416  energy(sigma->0) =     -250.28055416
  Edisp (eV):   -2.19402
  in kB      -0.07613    -0.23652    -0.17441    -0.01925    -0.08822    -0.06225
  external pressure =       -0.16 kB  Pullay stress =        0.00 kB
 VOLUME and BASIS-vectors are now :
 -----------------------------------------------------------------------------
  energy-cutoff  :      600.00
  volume of cell :      852.93
      direct lattice vectors                 reciprocal lattice vectors
     6.207454571 -0.007032552 -0.036463370     0.161009231 -0.018195120 -0.011369152
     1.113357877  9.869864950 -0.028364817    -0.000023851  0.101253408 -0.023588698
     1.347940905  3.239659188 13.904726282     0.000422178  0.000158837  0.071840059
  length of vectors
     6.207565649  9.932502427 14.340632807     0.162432424  0.103964801  0.071841475

VASP's OUTCAR for polymorph S57, relaxed in r2SCAN+rVV10
  FREE ENERGIE OF THE ION-ELECTRON SYSTEM (eV)
  ---------------------------------------------------
  free  energy   TOTEN  =      -242.04652876 eV
  energy  without entropy=     -242.04652876  energy(sigma->0) =     -242.04652876
  in kB      -0.41136    -0.51181    -0.40363    -0.02019    -0.05932     0.04344
  external pressure =       -0.44 kB  Pullay stress =        0.00 kB
 VOLUME and BASIS-vectors are now :
 -----------------------------------------------------------------------------
  energy-cutoff  :      600.00
  volume of cell :      831.08
      direct lattice vectors                 reciprocal lattice vectors
     6.136033933  0.019106268  0.016294983     0.163059444 -0.017954215 -0.011981982
     1.081071899  9.796956674  0.031907853    -0.000255310  0.102177766 -0.023666312
     1.370614498  3.209682665 13.842810764    -0.000191356 -0.000214386  0.072308320
  length of vectors
     6.136085316  9.856474757 14.275995824     0.164481926  0.104883056  0.072308891

VASP's OUTCAR for polymorph S13, relaxed in r2SCAN+D3(BJ)
  FREE ENERGIE OF THE ION-ELECTRON SYSTEM (eV)
  ---------------------------------------------------
  free  energy   TOTEN  =      -250.76985885 eV
  energy  without entropy=     -250.76985885  energy(sigma->0) =     -250.76985885
 Edisp (eV)   -2.56370
  in kB      -0.26677    -0.28298    -0.25080     0.02750     0.01751     0.00472
  external pressure =       -0.27 kB  Pullay stress =        0.00 kB
 VOLUME and BASIS-vectors are now :
 -----------------------------------------------------------------------------
  energy-cutoff  :      600.00
  volume of cell :      865.74
      direct lattice vectors                 reciprocal lattice vectors
     6.323666393  0.008639229 -0.006677338     0.158134510  0.027077196  0.033518330
    -1.623090214  9.475506638  0.002876676    -0.000116899  0.105507398  0.025799270
    -2.456840887 -3.535387862 14.447012071     0.000073112 -0.000008494  0.069228820
  length of vectors
     6.323675820  9.613514246 15.074852976     0.163899897  0.108615961  0.069228859

VASP's OUTCAR for polymorph S13, relaxed in r2SCAN+D4
  FREE ENERGIE OF THE ION-ELECTRON SYSTEM (eV)
  ---------------------------------------------------
  free  energy   TOTEN  =      -250.36672935 eV
  energy  without entropy=     -250.36672935  energy(sigma->0) =     -250.36672935
  Edisp (eV):   -2.12935
  in kB      -0.13146    -0.23109    -0.20478     0.06060     0.00331    -0.01773
  external pressure =       -0.19 kB  Pullay stress =        0.00 kB
 VOLUME and BASIS-vectors are now :
 -----------------------------------------------------------------------------
  energy-cutoff  :      600.00
  volume of cell :      876.76
      direct lattice vectors                 reciprocal lattice vectors
     6.363765401  0.016416376 -0.014448775     0.157146973  0.026769854  0.033631282
    -1.621781127  9.512302918  0.006393789    -0.000212648  0.105073468  0.025724178
    -2.494490048 -3.550552273 14.482032924     0.000156880 -0.000019681  0.069073276
  length of vectors
     6.363802978  9.649565882 15.118140747     0.162919794  0.108176764  0.069073457

VASP's OUTCAR for polymorph S13, relaxed in r2SCAN+rVV10
  FREE ENERGIE OF THE ION-ELECTRON SYSTEM (eV)
  ---------------------------------------------------
  free  energy   TOTEN  =      -242.11165718 eV
  energy  without entropy=     -242.11165718  energy(sigma->0) =     -242.11165718
  in kB      -0.32229    -0.34344    -0.32639     0.01696     0.02357     0.00629
  external pressure =       -0.33 kB  Pullay stress =        0.00 kB
 VOLUME and BASIS-vectors are now :
 -----------------------------------------------------------------------------
  energy-cutoff  :      600.00
  volume of cell :      852.99
      direct lattice vectors                 reciprocal lattice vectors
     6.276985570 -0.006244604  0.003192555     0.159322288  0.027318477  0.033480425
    -1.614604454  9.431490698 -0.012290441     0.000092436  0.106077150  0.025744388
    -2.429498380 -3.496035354 14.413783584    -0.000035210  0.000084400  0.069392572
  length of vectors
     6.276989488  9.568705000 15.029367344     0.165078253  0.109156511  0.069392633

VASP's OUTCAR for polymorph S73, relaxed in r2SCAN+D3(BJ)
  FREE ENERGIE OF THE ION-ELECTRON SYSTEM (eV)
  ---------------------------------------------------
  free  energy   TOTEN  =      -250.70166561 eV
  energy  without entropy=     -250.70166561  energy(sigma->0) =     -250.70166561
 Edisp (eV)   -2.51418
  in kB       0.06828     0.13110     0.13234    -0.00599    -0.01320     0.01729
  external pressure =        0.11 kB  Pullay stress =        0.00 kB
 VOLUME and BASIS-vectors are now :
 -----------------------------------------------------------------------------
  energy-cutoff  :      600.00
  volume of cell :      882.27
      direct lattice vectors                 reciprocal lattice vectors
     6.424366648  0.007902155 -0.008928300     0.155680722  0.020831126  0.035241598
    -1.286974661  9.621408848 -0.001919229    -0.000087566  0.103928950  0.028976200
    -2.698887363 -3.982688699 14.276555499     0.000097348  0.000026999  0.070070842
  length of vectors
     6.424377712  9.707101302 15.065385464     0.160973268  0.107892791  0.070070914

VASP's OUTCAR for polymorph S73, relaxed in r2SCAN+D4
  FREE ENERGIE OF THE ION-ELECTRON SYSTEM (eV)
  ---------------------------------------------------
  free  energy   TOTEN  =      -250.31054961 eV
  energy  without entropy=     -250.31054961  energy(sigma->0) =     -250.31054961
  Edisp (eV):   -2.08170
  in kB      -0.18861    -0.25450    -0.30764     0.03757     0.01876    -0.03941
  external pressure =       -0.25 kB  Pullay stress =        0.00 kB
 VOLUME and BASIS-vectors are now :
 -----------------------------------------------------------------------------
  energy-cutoff  :      600.00
  volume of cell :      897.37
      direct lattice vectors                 reciprocal lattice vectors
     6.469983649  0.010942340 -0.020846949     0.154639002  0.020626718  0.035377852
    -1.291628989  9.677241481  0.003575201    -0.000081850  0.103313659  0.028825602
    -2.746347668 -4.002685053 14.338200148     0.000224857  0.000004229  0.069788011
  length of vectors
     6.470026487  9.763058993 15.137631804     0.159969606  0.107259657  0.069788373

VASP's OUTCAR for polymorph S73, relaxed in r2SCAN+rVV10
  FREE ENERGIE OF THE ION-ELECTRON SYSTEM (eV)
  ---------------------------------------------------
  free  energy   TOTEN  =      -242.02621070 eV
  energy  without entropy=     -242.02621070  energy(sigma->0) =     -242.02621070
  in kB      -0.33015    -0.29850    -0.28516    -0.00688     0.02357     0.01094
  external pressure =       -0.30 kB  Pullay stress =        0.00 kB
 VOLUME and BASIS-vectors are now :
 -----------------------------------------------------------------------------
  energy-cutoff  :      600.00
  volume of cell :      870.87
      direct lattice vectors                 reciprocal lattice vectors
     6.381013444 -0.003107211  0.004551382     0.156700036  0.021019520  0.035214153
    -1.285413324  9.589000566 -0.003744885     0.000030118  0.104301511  0.028981631
    -2.668100822 -3.954077290 14.233035651    -0.000050101  0.000020721  0.070255445
  length of vectors
     6.381015824  9.674773036 15.011089003     0.161977647  0.108253134  0.070255466

VASP's OUTCAR for polymorph S10, relaxed in r2SCAN+D3(BJ)
  FREE ENERGIE OF THE ION-ELECTRON SYSTEM (eV)
  ---------------------------------------------------
  free  energy   TOTEN  =      -250.84149642 eV
  energy  without entropy=     -250.84149642  energy(sigma->0) =     -250.84149642
 Edisp (eV)   -2.72361
  in kB      -0.18727    -0.21987    -0.21261     0.00007    -0.06301    -0.00635
  external pressure =       -0.21 kB  Pullay stress =        0.00 kB
 VOLUME and BASIS-vectors are now :
 -----------------------------------------------------------------------------
  energy-cutoff  :      600.00
  volume of cell :      819.96
      direct lattice vectors                 reciprocal lattice vectors
     6.183634803 -0.002636433 -0.017562109     0.161688363 -0.021472893 -0.006924085
     1.277430804  9.624594858 -0.017648014    -0.000023951  0.103859604 -0.024024558
     1.012654052  3.185249987 13.769016874     0.000206200  0.000105731  0.072587202
  length of vectors
     6.183660304  9.709014733 14.168878269     0.163254876  0.106602051  0.072587572

VASP's OUTCAR for polymorph S10, relaxed in r2SCAN+D4
  FREE ENERGIE OF THE ION-ELECTRON SYSTEM (eV)
  ---------------------------------------------------
  free  energy   TOTEN  =      -250.40552411 eV
  energy  without entropy=     -250.40552411  energy(sigma->0) =     -250.40552411
  Edisp (eV):   -2.25274
  in kB      -0.04049    -0.07906    -0.17658    -0.01111    -0.08016    -0.06516
  external pressure =       -0.10 kB  Pullay stress =        0.00 kB
 VOLUME and BASIS-vectors are now :
 -----------------------------------------------------------------------------
  energy-cutoff  :      600.00
  volume of cell :      831.15
      direct lattice vectors                 reciprocal lattice vectors
     6.218048734 -0.005087476 -0.029365799     0.160773472 -0.021290740 -0.006619945
     1.280747097  9.679945410 -0.027650499    -0.000028357  0.103241877 -0.023890594
     0.990813297  3.192568647 13.795332223     0.000342178  0.000161610  0.072426310
  length of vectors
     6.218120157  9.764344362 14.194555178     0.162312133  0.105970026  0.072427299

VASP's OUTCAR for polymorph S10, relaxed in r2SCAN+rVV10
  FREE ENERGIE OF THE ION-ELECTRON SYSTEM (eV)
  ---------------------------------------------------
  free  energy   TOTEN  =      -242.20838527 eV
  energy  without entropy=     -242.20838527  energy(sigma->0) =     -242.20838527
  in kB      -0.22281    -0.20715    -0.21743     0.01173    -0.04851     0.01649
  external pressure =       -0.22 kB  Pullay stress =        0.00 kB
 VOLUME and BASIS-vectors are now :
 -----------------------------------------------------------------------------
  energy-cutoff  :      600.00
  volume of cell :      806.75
      direct lattice vectors                 reciprocal lattice vectors
     6.139405808  0.013864449  0.009500657     0.162941364 -0.021313929 -0.007120518
     1.250782691  9.560915804  0.003308715    -0.000198808  0.104626879 -0.024212056
     1.017352791  3.183886181 13.750084493    -0.000112537 -0.000010450  0.072737572
  length of vectors
     6.139428814  9.642384524 14.150510997     0.164483657  0.107392024  0.072737660

VASP's OUTCAR for polymorph S8, relaxed in r2SCAN+D3(BJ)
  FREE ENERGIE OF THE ION-ELECTRON SYSTEM (eV)
  ---------------------------------------------------
  free  energy   TOTEN  =      -250.85137612 eV
  energy  without entropy=     -250.85137612  energy(sigma->0) =     -250.85137612
 Edisp (eV)   -2.72968
  in kB      -0.15708    -0.26094    -0.21573     0.00360    -0.02808    -0.00479
  external pressure =       -0.21 kB  Pullay stress =        0.00 kB
 VOLUME and BASIS-vectors are now :
 -----------------------------------------------------------------------------
  energy-cutoff  :      600.00
  volume of cell :      818.38
      direct lattice vectors                 reciprocal lattice vectors
     6.187200815 -0.008467166 -0.014172309     0.161781213  0.035252283  0.047583295
    -2.514668095 11.575723704 -0.026156968     0.000174598  0.086481105  0.024556336
    -2.659221087 -3.244406267 11.444872406     0.000200734  0.000241304  0.087490419
  length of vectors
     6.187222840 11.845742657 12.189451719     0.172279001  0.089900087  0.087490982

VASP's OUTCAR for polymorph S8, relaxed in r2SCAN+D4
  FREE ENERGIE OF THE ION-ELECTRON SYSTEM (eV)
  ---------------------------------------------------
  free  energy   TOTEN  =      -250.41414290 eV
  energy  without entropy=     -250.41414290  energy(sigma->0) =     -250.41414290
  Edisp (eV):   -2.25764
  in kB      -0.02325    -0.15265    -0.14592    -0.02217    -0.08331    -0.05398
  external pressure =       -0.11 kB  Pullay stress =        0.00 kB
 VOLUME and BASIS-vectors are now :
 -----------------------------------------------------------------------------
  energy-cutoff  :      600.00
  volume of cell :      829.48
      direct lattice vectors                 reciprocal lattice vectors
     6.220918076 -0.014211865 -0.024477317     0.161016570  0.035322327  0.047754172
    -2.539053083 11.632539682 -0.043111459     0.000293659  0.086121130  0.024630316
    -2.689703873 -3.277988844 11.493720016     0.000344006  0.000398253  0.087198117
  length of vectors
     6.220982465 11.906495227 12.250931295     0.171623027  0.089574482  0.087199705
